# Powder patterns and thermal motion: Sc2Ti3Si3H30, polymorph S43

DFT here is VASP in r²SCAN+rVV10.

The nominal charges in Sc2Ti3Si3H30 are Sc +3, Ti +4, Si +4 and H -1.

Conventional cell of polymorph S43 in DFT, without thermal expansion
| Space group | a (Å) | b | c | α (°) | β | γ |
| --- | --- | --- | --- | --- | --- | --- |
| P1 | 3.137 | 5.659 | 24.546 | 89.4 | 86.7 | 90.0 |

Its highest X-ray peaks from 2θ = 3.1° to 70°, simulated for a wavelength of 1.5406 Å and lines 0.12° wide, each given by the reflection that adds the most at its top, and how far the learned potential's own cell would shift that
| h k l | d (Å) | 2θ (°) | Peak's height (highest = 100) | Shift in 2θ (°) |
| --- | --- | --- | --- | --- |
| 0 0 1 | 24.504 | 3.60 | 100 | −0.03 |
| 0 0 2 | 12.252 | 7.21 | 6 | −0.05 |
| 1 1 −1 | 2.707 | 33.07 | 1 | −0.01 |
| 1 1 −2 | 2.643 | 33.89 | 1 | −0.04 |
| 1 1 −3 | 2.556 | 35.09 | 1 | −0.08 |
| 1 1 8 | 2.101 | 43.02 | 0 | 0.00 |

Limits and warnings
Texture, absorption, anomalous scattering and diffuse scattering are left out.
No thermal factors or expansion could be calculated for S43, since too many of its interpolated phonons in the learned potential are imaginary.
Ordinary hydrogen gives neutrons a large incoherent background, and the deuteride's strengths would differ.
